# Excerpts of the DFT runs: Cs5K5Rb6Tl5Au6Cl18F9

Calculated with VASP (r²SCAN+rVV10).

The nominal charges in Cs5K5Rb6Tl5Au6Cl18F9 are Cs +1, K +1, Rb +1, Tl +1, Au +1, Cl -1 and F -1.

VASP, the last line of OSZICAR for every state that had DFT:
polymorph F1, state F1-1, 54 atoms: 1 F= -.10550811E+04 E0= -.10550811E+04  d E =-.123235E-29
    E0 / atoms = -1055.08110 / 54 = -19.53854 eV
polymorph S4, state S4, 54 atoms: 1 F= -.10550147E+04 E0= -.10550147E+04  d E =-.354950-108
    E0 / atoms = -1055.01470 / 54 = -19.53731 eV
polymorph F1, state F1-176, 54 atoms: 1 F= -.10550149E+04 E0= -.10550149E+04  d E =-.502385E-22
    E0 / atoms = -1055.01490 / 54 = -19.53731 eV
polymorph S9, state S9, 54 atoms: 1 F= -.10549987E+04 E0= -.10549987E+04  d E =-.632999E-58
    E0 / atoms = -1054.99870 / 54 = -19.53701 eV
polymorph S7, state S7, 54 atoms: 1 F= -.10549979E+04 E0= -.10549979E+04  d E =-.407980E-47
    E0 / atoms = -1054.99790 / 54 = -19.53700 eV
polymorph S7, state S12, 54 atoms: 1 F= -.10549766E+04 E0= -.10549766E+04  d E =-.245993E-66
    E0 / atoms = -1054.97660 / 54 = -19.53660 eV
polymorph S9, state S21, 54 atoms: 1 F= -.10549749E+04 E0= -.10549749E+04  d E =-.636490E-47
    E0 / atoms = -1054.97490 / 54 = -19.53657 eV
polymorph S50, state S50, 54 atoms: 1 F= -.10549459E+04 E0= -.10549459E+04  d E =-.163349E-19
    E0 / atoms = -1054.94590 / 54 = -19.53604 eV
polymorph S86, state S86, 54 atoms: 1 F= -.10547857E+04 E0= -.10547857E+04  d E =-.505668E-48
    E0 / atoms = -1054.78570 / 54 = -19.53307 eV
polymorph S76, state S76, 54 atoms: 1 F= -.10547808E+04 E0= -.10547808E+04  d E =-.671555-125
    E0 / atoms = -1054.78080 / 54 = -19.53298 eV
polymorph S82, state S82, 54 atoms: 1 F= -.10547363E+04 E0= -.10547363E+04  d E =-.983493E-68
    E0 / atoms = -1054.73630 / 54 = -19.53215 eV
polymorph F1, state F1-691, 54 atoms: 1 F= -.10547304E+04 E0= -.10547304E+04  d E =-.171045E-29
    E0 / atoms = -1054.73040 / 54 = -19.53204 eV
polymorph S82, state S97, 54 atoms: 1 F= -.10547058E+04 E0= -.10547058E+04  d E =-.185356E-96
    E0 / atoms = -1054.70580 / 54 = -19.53159 eV
polymorph F1, state F1-1242, 54 atoms: 1 F= -.10544429E+04 E0= -.10544429E+04  d E =-.973620-123
    E0 / atoms = -1054.44290 / 54 = -19.52672 eV
polymorph F1, state F1-1515, 54 atoms: 1 F= -.10541977E+04 E0= -.10541977E+04  d E =-.356668E-75
    E0 / atoms = -1054.19770 / 54 = -19.52218 eV
polymorph F1, state F1-SQS, 54 atoms: 1 F= -.10512455E+04 E0= -.10512455E+04  d E =-.156583E-17
    E0 / atoms = -1051.24550 / 54 = -19.46751 eV
The same for the competing phases that are in no reaction up to 1200 K:
KF, 2 atoms: 1 F= -.16901951E+02 E0= -.16901951E+02  d E =-.609811E-15
    E0 / atoms = -16.90195 / 2 = -8.45098 eV
TlF (a lone molecule), 2 atoms: 1 F= -.57498135E+02 E0= -.57498135E+02  d E =-.539568E-52
    E0 / atoms = -57.49813 / 2 = -28.74907 eV
KCl (a lone molecule), 2 atoms: 1 F= -.16180379E+02 E0= -.16180379E+02  d E =-.105951E-25
    E0 / atoms = -16.18038 / 2 = -8.09019 eV
RbCl (a lone molecule), 2 atoms: 1 F= -.23993481E+02 E0= -.23993481E+02  d E =-.872646E-13
    E0 / atoms = -23.99348 / 2 = -11.99674 eV
CsF (a lone molecule), 2 atoms: 1 F= -.32846123E+02 E0= -.32846123E+02  d E =-.143829E-23
    E0 / atoms = -32.84612 / 2 = -16.42306 eV
CsCl (a lone molecule), 2 atoms: 1 F= -.34589150E+02 E0= -.34589150E+02  d E =-.166343E-19
    E0 / atoms = -34.58915 / 2 = -17.29457 eV

VASP's OSZICAR for state F1-176:
       N       E                     dE             d eps       ncg     rms          rms(c)
DAV:   1    -0.105526149918E+04   -0.10553E+04   -0.13849E+01  8232   0.168E+01    0.651E+00
DAV:   2    -0.105504906691E+04    0.21243E+00   -0.20205E+00  8408   0.102E+01    0.955E+00
DAV:   3    -0.105505195558E+04   -0.28887E-02   -0.41474E-01  9560   0.232E+00    0.783E+00
DAV:   4    -0.105504469516E+04    0.72604E-02   -0.52733E-02 10176   0.121E+00    0.567E+00
DAV:   5    -0.105501249314E+04    0.32202E-01   -0.92067E-02  9384   0.228E+00    0.202E+00
DAV:   6    -0.105501757907E+04   -0.50859E-02   -0.80598E-02  9600   0.941E-01    0.270E+00
DAV:   7    -0.105501867994E+04   -0.11009E-02   -0.75806E-03 10240   0.355E-01    0.368E+00
DAV:   8    -0.105501732556E+04    0.13544E-02   -0.47519E-03  9608   0.489E-01    0.398E+00
DAV:   9    -0.105501547581E+04    0.18497E-02   -0.49315E-03  8944   0.349E-01    0.391E+00
DAV:  10    -0.105501518744E+04    0.28837E-03   -0.36331E-03  9392   0.286E-01    0.314E+00
DAV:  11    -0.105501501656E+04    0.17088E-03   -0.75823E-04  8744   0.114E-01    0.215E+00
DAV:  12    -0.105501499500E+04    0.21554E-04   -0.18142E-04  6864   0.647E-02    0.186E+00
DAV:  13    -0.105501491373E+04    0.81271E-04   -0.84558E-04  8880   0.122E-01    0.247E-01
DAV:  14    -0.105501490901E+04    0.47210E-05   -0.29854E-04  7360   0.668E-02    0.274E-01
DAV:  15    -0.105501487929E+04    0.29724E-04   -0.50577E-05  3984   0.547E-02    0.211E-01
DAV:  16    -0.105501486634E+04    0.12941E-04   -0.88570E-05  4728   0.462E-02
   1 F= -.10550149E+04 E0= -.10550149E+04  d E =-.502385E-22

VASP's OUTCAR for state F1-176, positions and forces, with the atoms in the order F F F F F F F F F Cl Cl Cl Cl Cl Cl Cl Cl Cl Cl Cl Cl Cl Cl Cl Cl Cl Cl K K K K K Rb Rb Rb Rb Rb Rb Cs Cs Cs Cs Cs Au Au Au Au Au Au Tl Tl Tl Tl Tl:
 POSITION                                       TOTAL-FORCE (eV/Angst)
 -----------------------------------------------------------------------------------
     12.14237     10.53581      2.22500        -0.001106     -0.002326     -0.001315
      7.96820     10.41324      7.00242        -0.012507     -0.006316      0.010744
      5.21800      1.52580      0.52667         0.003343     -0.004583      0.006775
     11.10063      9.94405      5.28810         0.005682     -0.002118     -0.001250
      4.92312     10.84516      3.03146        -0.002594     -0.002245      0.006393
     10.23900      7.98245      8.65686        -0.007653      0.003003     -0.001223
     10.34130      4.95610      2.75578         0.000442     -0.004709     -0.010953
      8.40321      9.08348      3.97222         0.007507     -0.003047     -0.007752
     10.06295      6.00704      5.61669         0.003762     -0.001625     -0.005732
      6.66465      6.42801      6.41743        -0.005092      0.011166     -0.014324
      6.05026     15.82251      9.05926         0.003439     -0.002741      0.009061
     11.02721     14.36826      5.13138        -0.009875     -0.006160     -0.006070
     10.73887     12.00014      8.31127        -0.000819     -0.003604      0.003120
     13.08468      9.25735     10.44390         0.008704      0.008652      0.001633
      2.56019      5.77523      1.67922        -0.001664      0.008501      0.004490
      2.16422      1.22241      1.66695        -0.008136     -0.005065      0.008282
      2.46177      8.39325      4.47011         0.014628      0.003081      0.000984
      5.88163      7.16497      2.02260        -0.000020     -0.001495     -0.000756
     13.89835      5.81577      7.85429         0.001760      0.000298     -0.000530
     10.09492     16.26395      9.73107        -0.002731     -0.006665      0.001864
      3.24516     15.22952      5.46898        -0.002561     -0.006195     -0.010790
      9.52762      9.09831      0.15993         0.003228     -0.010359     -0.007342
      5.45514      8.84349      9.33247         0.000667      0.006050     -0.002906
      6.49783      3.84472      3.65534        -0.004901      0.000943      0.012338
      6.89456     13.29411      5.97569        -0.004303     -0.003018      0.003667
      8.48441     12.65696      2.09229         0.003496      0.007972      0.006017
     14.42339     11.77821      7.82719         0.010560     -0.002371      0.007088
     11.65889      6.32017     10.07007         0.003678      0.000796      0.004864
      7.11130      9.98316      1.85870         0.002298     -0.006511     -0.001493
      8.40095      6.42580      3.68598        -0.004227     -0.005719      0.001520
      9.20201     11.52576      4.94541        -0.001607      0.014474     -0.008470
      9.19006      8.30859      6.37446        -0.002925      0.004073      0.002054
      4.06793      5.70030      4.69114        -0.004781     -0.002564     -0.002444
     10.64212      2.38367      2.01108        -0.010040     -0.002375      0.003087
     12.48204      8.97557      7.34955        -0.006487      0.002509      0.002788
     12.52720     14.76761      8.05673        -0.000734     -0.002033      0.000191
      5.29204     13.45981      3.06892         0.007729      0.000035     -0.001300
      7.84666      6.24514      9.45975         0.000530      0.002370     -0.000349
      8.58883      3.64949      6.58332        -0.001297     -0.005256     -0.006971
      3.26426      9.40000      1.28334        -0.004252     -0.001342     -0.000434
     13.32787     11.77088      4.55522         0.008092      0.002128      0.000270
     11.04222      6.09775      0.24829        -0.001404     -0.005092      0.009114
      5.66538      9.49376      5.41848        -0.006157     -0.000151      0.009102
      4.62572     15.55042      7.28181         0.001341      0.010235     -0.003701
     10.56021     12.36396     10.57002        -0.003644      0.001297      0.000570
      2.45364      3.49454      1.65815         0.011010      0.005442     -0.010053
      3.96196      7.30848      8.52138        -0.002721      0.004585      0.002619
      7.44585      3.78243      1.59014         0.002710     -0.001128     -0.019784
      4.89999     12.63592      6.91983         0.010128     -0.011830     -0.000500
      7.52652     11.80283      8.74431         0.004432      0.003356     -0.000325
      9.44846      9.34999     10.47667         0.000819     -0.003027     -0.000378
     11.12551      8.60813      3.30715        -0.003655      0.000247      0.010266
     11.91079      4.97370      4.58291        -0.001179      0.011812     -0.002071
     10.97609     11.54945      0.34708        -0.000909      0.008645      0.000320
 -----------------------------------------------------------------------------------
    total drift:                                0.001739     -0.008425     -0.004178
